# Phonons of S4 in DFT: Zr5Po4F12

Calculated with VASP (r²SCAN+rVV10) and phonopy.

## The displacements

| Run | Atom | Displacement (Å) | Energy above the undisplaced cell (meV) | Restoring force over displacement (eV/Å²) | Electronic steps |
| --- | --- | --- | --- | --- | --- |
| 1 | F 1 | 0.0200 0.0001 0.0001 | 0.42 | 2.928 | 14 |
| 2 | F 1 | −0.0092 0.0177 0.0005 | 2.11 | 9.978 | 14 |
| 3 | F 1 | 0.0027 0.0006 0.0198 | 2.16 | 11.692 | 14 |
| 4 | F 2 | 0.0200 0.0001 0.0001 | 2.93 | 13.630 | 14 |
| 5 | F 2 | −0.0092 0.0177 0.0005 | 1.27 | 6.734 | 14 |
| 6 | F 2 | 0.0027 0.0006 0.0198 | 0.68 | 5.742 | 14 |
| 7 | F 3 | 0.0200 0.0001 0.0001 | 2.20 | 11.804 | 14 |
| 8 | F 3 | −0.0092 0.0177 0.0005 | 1.45 | 7.671 | 14 |
| 9 | F 3 | 0.0027 0.0006 0.0198 | 1.27 | 4.030 | 14 |
| 10 | F 4 | 0.0200 0.0001 0.0001 | 2.10 | 11.017 | 14 |
| 11 | F 4 | −0.0092 0.0177 0.0005 | 1.16 | 6.074 | 14 |
| 12 | F 4 | 0.0027 0.0006 0.0198 | 1.29 | 3.781 | 14 |
| 13 | F 5 | 0.0200 0.0001 0.0001 | 2.20 | 11.529 | 14 |
| 14 | F 5 | −0.0092 0.0177 0.0005 | 1.26 | 6.975 | 14 |
| 15 | F 5 | 0.0027 0.0006 0.0198 | 1.52 | 8.549 | 14 |
| 16 | F 6 | 0.0200 0.0001 0.0001 | 0.34 | 1.744 | 14 |
| 17 | F 6 | −0.0092 0.0177 0.0005 | 2.00 | 10.333 | 14 |
| 18 | F 6 | 0.0027 0.0006 0.0198 | 2.41 | 11.543 | 14 |
| 19 | F 7 | 0.0200 0.0001 0.0001 | 0.64 | 3.388 | 14 |
| 20 | F 7 | −0.0092 0.0177 0.0005 | 1.94 | 9.403 | 14 |
| 21 | F 7 | 0.0027 0.0006 0.0198 | 2.06 | 11.374 | 14 |
| 22 | F 8 | 0.0200 0.0001 0.0001 | 2.55 | 13.059 | 14 |
| 23 | F 8 | −0.0092 0.0177 0.0005 | 1.86 | 7.355 | 14 |
| 24 | F 8 | 0.0027 0.0006 0.0198 | 0.51 | 3.124 | 14 |
| 25 | F 9 | 0.0200 0.0001 0.0001 | 0.59 | 4.062 | 14 |
| 26 | F 9 | −0.0092 0.0177 0.0005 | 1.70 | 7.441 | 14 |
| 27 | F 9 | 0.0027 0.0006 0.0198 | 1.88 | 9.780 | 14 |
| 28 | F 10 | 0.0200 0.0001 0.0001 | 0.53 | 2.525 | 14 |
| 29 | F 10 | −0.0092 0.0177 0.0005 | 2.60 | 12.749 | 14 |
| 30 | F 10 | 0.0027 0.0006 0.0198 | 1.06 | 5.980 | 14 |
| 31 | F 11 | 0.0200 0.0001 0.0001 | 0.61 | 2.815 | 14 |
| 32 | F 11 | −0.0092 0.0177 0.0005 | 0.92 | 5.155 | 14 |
| 33 | F 11 | 0.0027 0.0006 0.0198 | 2.19 | 11.061 | 14 |
| 34 | F 12 | 0.0200 0.0001 0.0001 | 2.31 | 11.391 | 14 |
| 35 | F 12 | −0.0092 0.0177 0.0005 | 1.37 | 7.612 | 14 |
| 36 | F 12 | 0.0027 0.0006 0.0198 | 1.69 | 8.951 | 14 |
| 37 | F 13 | 0.0200 0.0001 0.0001 | 1.11 | 4.794 | 14 |
| 38 | F 13 | −0.0092 0.0177 0.0005 | 1.98 | 12.194 | 14 |
| 39 | F 13 | 0.0027 0.0006 0.0198 | 1.00 | 5.493 | 14 |
| 40 | F 14 | 0.0200 0.0001 0.0001 | 0.56 | 3.179 | 14 |
| 41 | F 14 | −0.0092 0.0177 0.0005 | 1.10 | 4.880 | 14 |
| 42 | F 14 | 0.0027 0.0006 0.0198 | 3.54 | 17.831 | 14 |
| 43 | F 15 | 0.0200 0.0001 0.0001 | 0.50 | 2.911 | 14 |
| 44 | F 15 | −0.0092 0.0177 0.0005 | 1.24 | 6.015 | 14 |
| 45 | F 15 | 0.0027 0.0006 0.0198 | 3.22 | 13.605 | 14 |
| 46 | F 16 | 0.0200 0.0001 0.0001 | 0.68 | 4.495 | 14 |
| 47 | F 16 | −0.0092 0.0177 0.0005 | 1.44 | 5.352 | 14 |
| 48 | F 16 | 0.0027 0.0006 0.0198 | 2.06 | 11.060 | 14 |
| 49 | F 17 | 0.0200 0.0001 0.0001 | 0.39 | 2.376 | 14 |
| 50 | F 17 | −0.0092 0.0177 0.0005 | 1.41 | 7.248 | 14 |
| 51 | F 17 | 0.0027 0.0006 0.0198 | 2.82 | 12.776 | 14 |
| 52 | F 18 | 0.0200 0.0001 0.0001 | 2.34 | 11.986 | 14 |
| 53 | F 18 | −0.0092 0.0177 0.0005 | 2.61 | 12.328 | 14 |
| 54 | F 18 | 0.0027 0.0006 0.0198 | 0.77 | 4.270 | 14 |
| 55 | F 19 | 0.0200 0.0001 0.0001 | 2.63 | 14.307 | 14 |
| 56 | F 19 | −0.0092 0.0177 0.0005 | 1.27 | 5.614 | 14 |
| 57 | F 19 | 0.0027 0.0006 0.0198 | 0.48 | 5.350 | 14 |
| 58 | F 20 | 0.0200 0.0001 0.0001 | 2.94 | 13.017 | 14 |
| 59 | F 20 | −0.0092 0.0177 0.0005 | 1.84 | 7.620 | 14 |
| 60 | F 20 | 0.0027 0.0006 0.0198 | 0.57 | 3.079 | 14 |
| 61 | F 21 | 0.0200 0.0001 0.0001 | 0.61 | 3.486 | 14 |
| 62 | F 21 | −0.0092 0.0177 0.0005 | 1.28 | 5.877 | 14 |
| 63 | F 21 | 0.0027 0.0006 0.0198 | 2.86 | 11.145 | 14 |
| 64 | F 22 | 0.0200 0.0001 0.0001 | 2.48 | 12.454 | 14 |
| 65 | F 22 | −0.0092 0.0177 0.0005 | 2.32 | 10.981 | 14 |
| 66 | F 22 | 0.0027 0.0006 0.0198 | 0.66 | 3.959 | 14 |
| 67 | F 23 | 0.0200 0.0001 0.0001 | 4.09 | 19.775 | 14 |
| 68 | F 23 | −0.0092 0.0177 0.0005 | 1.58 | 8.141 | 14 |
| 69 | F 23 | 0.0027 0.0006 0.0198 | 0.74 | 3.529 | 14 |
| 70 | F 24 | 0.0200 0.0001 0.0001 | 3.80 | 19.488 | 14 |
| 71 | F 24 | −0.0092 0.0177 0.0005 | 1.98 | 9.995 | 14 |
| 72 | F 24 | 0.0027 0.0006 0.0198 | 0.75 | 4.005 | 14 |
| 73 | Zr 25 | 0.0200 0.0001 0.0001 | 1.86 | 7.838 | 14 |
| 74 | Zr 25 | −0.0092 0.0177 0.0005 | 1.40 | 8.050 | 14 |
| 75 | Zr 25 | 0.0027 0.0006 0.0198 | 2.35 | 10.009 | 13 |
| 76 | Zr 26 | 0.0200 0.0001 0.0001 | 5.32 | 26.722 | 14 |
| 77 | Zr 26 | −0.0092 0.0177 0.0005 | 5.29 | 25.493 | 14 |
| 78 | Zr 26 | 0.0027 0.0006 0.0198 | 5.71 | 28.279 | 14 |
| 79 | Zr 27 | 0.0200 0.0001 0.0001 | 4.53 | 21.317 | 14 |
| 80 | Zr 27 | −0.0092 0.0177 0.0005 | 5.01 | 27.092 | 14 |
| 81 | Zr 27 | 0.0027 0.0006 0.0198 | 4.28 | 17.065 | 14 |
| 82 | Zr 28 | 0.0200 0.0001 0.0001 | 3.75 | 18.126 | 14 |
| 83 | Zr 28 | −0.0092 0.0177 0.0005 | 2.91 | 16.954 | 14 |
| 84 | Zr 28 | 0.0027 0.0006 0.0198 | 4.82 | 27.303 | 14 |
| 85 | Zr 29 | 0.0200 0.0001 0.0001 | 2.46 | 15.813 | 14 |
| 86 | Zr 29 | −0.0092 0.0177 0.0005 | 2.33 | 10.550 | 14 |
| 87 | Zr 29 | 0.0027 0.0006 0.0198 | 2.90 | 14.633 | 14 |
| 88 | Zr 30 | 0.0200 0.0001 0.0001 | 1.37 | 7.560 | 14 |
| 89 | Zr 30 | −0.0092 0.0177 0.0005 | 1.41 | 8.487 | 14 |
| 90 | Zr 30 | 0.0027 0.0006 0.0198 | 2.85 | 9.774 | 14 |
| 91 | Zr 31 | 0.0200 0.0001 0.0001 | 5.82 | 28.775 | 14 |
| 92 | Zr 31 | −0.0092 0.0177 0.0005 | 5.41 | 27.607 | 14 |
| 93 | Zr 31 | 0.0027 0.0006 0.0198 | 5.38 | 27.208 | 14 |
| 94 | Zr 32 | 0.0200 0.0001 0.0001 | 4.11 | 19.765 | 14 |
| 95 | Zr 32 | −0.0092 0.0177 0.0005 | 4.83 | 24.900 | 14 |
| 96 | Zr 32 | 0.0027 0.0006 0.0198 | 3.91 | 14.205 | 14 |
| 97 | Zr 33 | 0.0200 0.0001 0.0001 | 3.99 | 18.412 | 14 |
| 98 | Zr 33 | −0.0092 0.0177 0.0005 | 2.69 | 17.101 | 14 |
| 99 | Zr 33 | 0.0027 0.0006 0.0198 | 4.90 | 28.086 | 14 |
| 100 | Zr 34 | 0.0200 0.0001 0.0001 | 3.93 | 18.419 | 14 |
| 101 | Zr 34 | −0.0092 0.0177 0.0005 | 2.20 | 11.730 | 14 |
| 102 | Zr 34 | 0.0027 0.0006 0.0198 | 2.52 | 12.965 | 14 |
| 103 | Po 35 | 0.0200 0.0001 0.0001 | 1.11 | 3.700 | 14 |
| 104 | Po 35 | −0.0092 0.0177 0.0005 | 0.70 | 5.405 | 14 |
| 105 | Po 35 | 0.0027 0.0006 0.0198 | 1.03 | 4.403 | 14 |
| 106 | Po 36 | 0.0200 0.0001 0.0001 | 0.70 | 4.037 | 14 |
| 107 | Po 36 | −0.0092 0.0177 0.0005 | 1.20 | 6.666 | 14 |
| 108 | Po 36 | 0.0027 0.0006 0.0198 | 1.09 | 5.203 | 14 |
| 109 | Po 37 | 0.0200 0.0001 0.0001 | 1.00 | 5.165 | 14 |
| 110 | Po 37 | −0.0092 0.0177 0.0005 | 1.79 | 6.876 | 14 |
| 111 | Po 37 | 0.0027 0.0006 0.0198 | 0.85 | 5.633 | 14 |
| 112 | Po 38 | 0.0200 0.0001 0.0001 | 0.87 | 3.687 | 14 |
| 113 | Po 38 | −0.0092 0.0177 0.0005 | 1.45 | 5.554 | 14 |
| 114 | Po 38 | 0.0027 0.0006 0.0198 | 0.35 | 4.826 | 14 |
| 115 | Po 39 | 0.0200 0.0001 0.0001 | 0.46 | 3.647 | 14 |
| 116 | Po 39 | −0.0092 0.0177 0.0005 | 1.20 | 5.138 | 14 |
| 117 | Po 39 | 0.0027 0.0006 0.0198 | 0.88 | 4.038 | 14 |
| 118 | Po 40 | 0.0200 0.0001 0.0001 | 1.21 | 3.684 | 14 |
| 119 | Po 40 | −0.0092 0.0177 0.0005 | 0.93 | 6.351 | 14 |
| 120 | Po 40 | 0.0027 0.0006 0.0198 | 1.52 | 6.213 | 14 |
| 121 | Po 41 | 0.0200 0.0001 0.0001 | 1.18 | 5.175 | 14 |
| 122 | Po 41 | −0.0092 0.0177 0.0005 | 1.43 | 6.168 | 14 |
| 123 | Po 41 | 0.0027 0.0006 0.0198 | 0.58 | 5.586 | 14 |
| 124 | Po 42 | 0.0200 0.0001 0.0001 | 0.44 | 3.760 | 14 |
| 125 | Po 42 | −0.0092 0.0177 0.0005 | 1.95 | 5.590 | 14 |
| 126 | Po 42 | 0.0027 0.0006 0.0198 | 0.23 | 4.801 | 14 |
| 127 | F 1 | −0.0200 −0.0001 −0.0001 | 0.76 | 2.938 | 14 |
| 128 | F 1 | 0.0092 −0.0177 −0.0005 | 1.89 | 10.107 | 14 |
| 129 | F 1 | −0.0027 −0.0006 −0.0198 | 2.42 | 11.059 | 14 |
| 130 | F 2 | −0.0200 −0.0001 −0.0001 | 2.61 | 14.139 | 14 |
| 131 | F 2 | 0.0092 −0.0177 −0.0005 | 1.45 | 6.949 | 14 |
| 132 | F 2 | −0.0027 −0.0006 −0.0198 | 1.60 | 5.594 | 14 |
| 133 | F 3 | −0.0200 −0.0001 −0.0001 | 2.44 | 11.399 | 14 |
| 134 | F 3 | 0.0092 −0.0177 −0.0005 | 1.68 | 7.950 | 14 |
| 135 | F 3 | −0.0027 −0.0006 −0.0198 | 0.35 | 4.121 | 14 |
| 136 | F 4 | −0.0200 −0.0001 −0.0001 | 2.36 | 11.354 | 14 |
| 137 | F 4 | 0.0092 −0.0177 −0.0005 | 1.31 | 6.274 | 14 |
| 138 | F 4 | −0.0027 −0.0006 −0.0198 | 0.22 | 3.801 | 14 |
| 139 | F 5 | −0.0200 −0.0001 −0.0001 | 2.32 | 11.095 | 14 |
| 140 | F 5 | 0.0092 −0.0177 −0.0005 | 1.56 | 7.173 | 14 |
| 141 | F 5 | −0.0027 −0.0006 −0.0198 | 1.85 | 8.354 | 14 |
| 142 | F 6 | −0.0200 −0.0001 −0.0001 | 0.36 | 1.706 | 14 |
| 143 | F 6 | 0.0092 −0.0177 −0.0005 | 2.06 | 9.935 | 14 |
| 144 | F 6 | −0.0027 −0.0006 −0.0198 | 2.30 | 12.045 | 14 |
| 145 | F 7 | −0.0200 −0.0001 −0.0001 | 0.73 | 3.460 | 14 |
| 146 | F 7 | 0.0092 −0.0177 −0.0005 | 1.80 | 9.267 | 14 |
| 147 | F 7 | −0.0027 −0.0006 −0.0198 | 2.52 | 11.581 | 14 |
| 148 | F 8 | −0.0200 −0.0001 −0.0001 | 2.64 | 12.899 | 14 |
| 149 | F 8 | 0.0092 −0.0177 −0.0005 | 0.98 | 6.880 | 14 |
| 150 | F 8 | −0.0027 −0.0006 −0.0198 | 0.73 | 3.139 | 14 |
| 151 | F 9 | −0.0200 −0.0001 −0.0001 | 1.03 | 4.081 | 14 |
| 152 | F 9 | 0.0092 −0.0177 −0.0005 | 1.32 | 7.678 | 14 |
| 153 | F 9 | −0.0027 −0.0006 −0.0198 | 2.08 | 10.049 | 14 |
| 154 | F 10 | −0.0200 −0.0001 −0.0001 | 0.48 | 2.524 | 14 |
| 155 | F 10 | 0.0092 −0.0177 −0.0005 | 2.40 | 12.278 | 14 |
| 156 | F 10 | −0.0027 −0.0006 −0.0198 | 1.31 | 5.871 | 14 |
| 157 | F 11 | −0.0200 −0.0001 −0.0001 | 0.50 | 2.719 | 14 |
| 158 | F 11 | 0.0092 −0.0177 −0.0005 | 1.13 | 5.134 | 14 |
| 159 | F 11 | −0.0027 −0.0006 −0.0198 | 2.26 | 11.193 | 14 |
| 160 | F 12 | −0.0200 −0.0001 −0.0001 | 2.34 | 11.864 | 14 |
| 161 | F 12 | 0.0092 −0.0177 −0.0005 | 1.62 | 7.337 | 14 |
| 162 | F 12 | −0.0027 −0.0006 −0.0198 | 1.89 | 8.966 | 14 |
| 163 | F 13 | −0.0200 −0.0001 −0.0001 | 0.82 | 4.855 | 14 |
| 164 | F 13 | 0.0092 −0.0177 −0.0005 | 2.99 | 12.727 | 14 |
| 165 | F 13 | −0.0027 −0.0006 −0.0198 | 1.23 | 5.309 | 14 |
| 166 | F 14 | −0.0200 −0.0001 −0.0001 | 0.70 | 3.117 | 14 |
| 167 | F 14 | 0.0092 −0.0177 −0.0005 | 0.88 | 5.035 | 14 |
| 168 | F 14 | −0.0027 −0.0006 −0.0198 | 3.45 | 17.117 | 14 |
| 169 | F 15 | −0.0200 −0.0001 −0.0001 | 0.68 | 3.009 | 14 |
| 170 | F 15 | 0.0092 −0.0177 −0.0005 | 1.20 | 6.178 | 14 |
| 171 | F 15 | −0.0027 −0.0006 −0.0198 | 2.43 | 14.697 | 14 |
| 172 | F 16 | −0.0200 −0.0001 −0.0001 | 1.11 | 4.461 | 14 |
| 173 | F 16 | 0.0092 −0.0177 −0.0005 | 0.71 | 5.400 | 14 |
| 174 | F 16 | −0.0027 −0.0006 −0.0198 | 2.42 | 11.319 | 14 |
| 175 | F 17 | −0.0200 −0.0001 −0.0001 | 0.55 | 2.323 | 14 |
| 176 | F 17 | 0.0092 −0.0177 −0.0005 | 1.45 | 7.104 | 14 |
| 177 | F 17 | −0.0027 −0.0006 −0.0198 | 2.41 | 13.358 | 14 |
| 178 | F 18 | −0.0200 −0.0001 −0.0001 | 2.52 | 12.315 | 14 |
| 179 | F 18 | 0.0092 −0.0177 −0.0005 | 2.20 | 11.697 | 14 |
| 180 | F 18 | −0.0027 −0.0006 −0.0198 | 0.91 | 4.109 | 14 |
| 181 | F 19 | −0.0200 −0.0001 −0.0001 | 2.99 | 13.862 | 14 |
| 182 | F 19 | 0.0092 −0.0177 −0.0005 | 0.97 | 5.623 | 14 |
| 183 | F 19 | −0.0027 −0.0006 −0.0198 | 1.66 | 5.242 | 14 |
| 184 | F 20 | −0.0200 −0.0001 −0.0001 | 2.31 | 13.190 | 14 |
| 185 | F 20 | 0.0092 −0.0177 −0.0005 | 1.15 | 7.306 | 14 |
| 186 | F 20 | −0.0027 −0.0006 −0.0198 | 0.64 | 2.951 | 14 |
| 187 | F 21 | −0.0200 −0.0001 −0.0001 | 0.80 | 3.497 | 14 |
| 188 | F 21 | 0.0092 −0.0177 −0.0005 | 1.10 | 5.984 | 14 |
| 189 | F 21 | −0.0027 −0.0006 −0.0198 | 1.79 | 12.093 | 14 |
| 190 | F 22 | −0.0200 −0.0001 −0.0001 | 2.40 | 11.933 | 14 |
| 191 | F 22 | 0.0092 −0.0177 −0.0005 | 2.22 | 11.770 | 14 |
| 192 | F 22 | −0.0027 −0.0006 −0.0198 | 0.90 | 3.901 | 14 |
| 193 | F 23 | −0.0200 −0.0001 −0.0001 | 3.80 | 19.705 | 14 |
| 194 | F 23 | 0.0092 −0.0177 −0.0005 | 1.63 | 7.868 | 14 |
| 195 | F 23 | −0.0027 −0.0006 −0.0198 | 0.69 | 3.707 | 14 |
| 196 | F 24 | −0.0200 −0.0001 −0.0001 | 4.02 | 19.656 | 14 |
| 197 | F 24 | 0.0092 −0.0177 −0.0005 | 1.95 | 9.712 | 14 |
| 198 | F 24 | −0.0027 −0.0006 −0.0198 | 0.86 | 4.140 | 14 |
| 199 | Zr 25 | −0.0200 −0.0001 −0.0001 | 1.29 | 7.813 | 14 |
| 200 | Zr 25 | 0.0092 −0.0177 −0.0005 | 1.89 | 8.310 | 14 |
| 201 | Zr 25 | −0.0027 −0.0006 −0.0198 | 1.74 | 10.168 | 14 |
| 202 | Zr 26 | −0.0200 −0.0001 −0.0001 | 5.44 | 27.102 | 14 |
| 203 | Zr 26 | 0.0092 −0.0177 −0.0005 | 4.97 | 25.740 | 14 |
| 204 | Zr 26 | −0.0027 −0.0006 −0.0198 | 5.62 | 28.145 | 14 |
| 205 | Zr 27 | −0.0200 −0.0001 −0.0001 | 4.05 | 21.532 | 14 |
| 206 | Zr 27 | 0.0092 −0.0177 −0.0005 | 5.79 | 26.763 | 14 |
| 207 | Zr 27 | −0.0027 −0.0006 −0.0198 | 2.47 | 16.421 | 14 |
| 208 | Zr 28 | −0.0200 −0.0001 −0.0001 | 3.52 | 18.173 | 14 |
| 209 | Zr 28 | 0.0092 −0.0177 −0.0005 | 3.72 | 16.243 | 14 |
| 210 | Zr 28 | −0.0027 −0.0006 −0.0198 | 6.20 | 27.562 | 14 |
| 211 | Zr 29 | −0.0200 −0.0001 −0.0001 | 3.84 | 15.889 | 14 |
| 212 | Zr 29 | 0.0092 −0.0177 −0.0005 | 1.97 | 11.033 | 14 |
| 213 | Zr 29 | −0.0027 −0.0006 −0.0198 | 3.01 | 14.864 | 14 |
| 214 | Zr 30 | −0.0200 −0.0001 −0.0001 | 1.70 | 7.861 | 14 |
| 215 | Zr 30 | 0.0092 −0.0177 −0.0005 | 1.96 | 8.314 | 14 |
| 216 | Zr 30 | −0.0027 −0.0006 −0.0198 | 1.22 | 10.484 | 14 |
| 217 | Zr 31 | −0.0200 −0.0001 −0.0001 | 5.70 | 28.814 | 14 |
| 218 | Zr 31 | 0.0092 −0.0177 −0.0005 | 5.66 | 27.941 | 14 |
| 219 | Zr 31 | −0.0027 −0.0006 −0.0198 | 5.39 | 26.752 | 14 |
| 220 | Zr 32 | −0.0200 −0.0001 −0.0001 | 3.78 | 19.649 | 14 |
| 221 | Zr 32 | 0.0092 −0.0177 −0.0005 | 5.15 | 25.026 | 14 |
| 222 | Zr 32 | −0.0027 −0.0006 −0.0198 | 1.60 | 13.096 | 14 |
| 223 | Zr 33 | −0.0200 −0.0001 −0.0001 | 3.33 | 18.239 | 14 |
| 224 | Zr 33 | 0.0092 −0.0177 −0.0005 | 4.13 | 17.141 | 14 |
| 225 | Zr 33 | −0.0027 −0.0006 −0.0198 | 6.14 | 27.118 | 14 |
| 226 | Zr 34 | −0.0200 −0.0001 −0.0001 | 3.38 | 18.099 | 13 |
| 227 | Zr 34 | 0.0092 −0.0177 −0.0005 | 2.54 | 11.930 | 14 |
| 228 | Zr 34 | −0.0027 −0.0006 −0.0198 | 2.67 | 12.688 | 14 |
| 229 | Po 35 | −0.0200 −0.0001 −0.0001 | 0.35 | 3.639 | 14 |
| 230 | Po 35 | 0.0092 −0.0177 −0.0005 | 1.48 | 5.496 | 14 |
| 231 | Po 35 | −0.0027 −0.0006 −0.0198 | 0.68 | 4.190 | 14 |
| 232 | Po 36 | −0.0200 −0.0001 −0.0001 | 0.92 | 4.076 | 14 |
| 233 | Po 36 | 0.0092 −0.0177 −0.0005 | 1.52 | 6.927 | 14 |
| 234 | Po 36 | −0.0027 −0.0006 −0.0198 | 0.96 | 5.041 | 14 |
| 235 | Po 37 | −0.0200 −0.0001 −0.0001 | 1.07 | 5.177 | 14 |
| 236 | Po 37 | 0.0092 −0.0177 −0.0005 | 0.92 | 6.666 | 14 |
| 237 | Po 37 | −0.0027 −0.0006 −0.0198 | 1.41 | 5.681 | 14 |
| 238 | Po 38 | −0.0200 −0.0001 −0.0001 | 0.59 | 3.613 | 14 |
| 239 | Po 38 | 0.0092 −0.0177 −0.0005 | 0.74 | 5.380 | 14 |
| 240 | Po 38 | −0.0027 −0.0006 −0.0198 | 1.57 | 4.756 | 14 |
| 241 | Po 39 | −0.0200 −0.0001 −0.0001 | 1.00 | 3.644 | 14 |
| 242 | Po 39 | 0.0092 −0.0177 −0.0005 | 0.89 | 5.282 | 14 |
| 243 | Po 39 | −0.0027 −0.0006 −0.0198 | 0.71 | 3.898 | 14 |
| 244 | Po 40 | −0.0200 −0.0001 −0.0001 | 0.27 | 3.719 | 14 |
| 245 | Po 40 | 0.0092 −0.0177 −0.0005 | 1.64 | 6.475 | 14 |
| 246 | Po 40 | −0.0027 −0.0006 −0.0198 | 0.92 | 5.996 | 14 |
| 247 | Po 41 | −0.0200 −0.0001 −0.0001 | 0.89 | 5.207 | 14 |
| 248 | Po 41 | 0.0092 −0.0177 −0.0005 | 1.00 | 5.991 | 14 |
| 249 | Po 41 | −0.0027 −0.0006 −0.0198 | 1.66 | 5.607 | 14 |
| 250 | Po 42 | −0.0200 −0.0001 −0.0001 | 1.08 | 3.829 | 14 |
| 251 | Po 42 | 0.0092 −0.0177 −0.0005 | 0.25 | 5.378 | 14 |
| 252 | Po 42 | −0.0027 −0.0006 −0.0198 | 1.68 | 4.755 | 14 |

## The run that the report quotes

```
DAV:   8    -0.908400107991E+03   -0.23009E-04   -0.23444E-04  9664   0.644E-02    0.122E-02
DAV:   9    -0.908400117054E+03   -0.90636E-05   -0.39273E-05  7320   0.281E-02    0.496E-03
DAV:  10    -0.908400124800E+03   -0.77462E-05   -0.81961E-06  4176   0.133E-02    0.220E-03
DAV:  11    -0.908400129439E+03   -0.46387E-05   -0.35108E-06  4120   0.103E-02    0.953E-04
DAV:  12    -0.908400132330E+03   -0.28904E-05   -0.14107E-06  3912   0.830E-03    0.554E-04
DAV:  13    -0.908400133852E+03   -0.15224E-05   -0.80957E-07  3704   0.677E-03    0.317E-04
DAV:  14    -0.908400134229E+03   -0.37723E-06   -0.56063E-07  3680   0.594E-03
   1 F= -.90840013E+03 E0= -.90840013E+03  d E =-.306659E-48
```

```
  FREE ENERGIE OF THE ION-ELECTRON SYSTEM (eV)
  ---------------------------------------------------
  free  energy   TOTEN  =      -908.40013423 eV

  energy  without entropy=     -908.40013423  energy(sigma->0) =     -908.40013423
 POSITION                                       TOTAL-FORCE (eV/Angst)
 -----------------------------------------------------------------------------------
      0.51844      4.72114      2.71062        -0.016174     -0.003668      0.008936
      2.54049      3.12765      4.29336        -0.008705     -0.010927      0.024747
      2.52590      1.57879      7.25165         0.006398      0.011207     -0.025596
      6.40351      1.65588      7.34373         0.005904      0.009488     -0.026742
      3.24343      7.37328      5.87562         0.021413      0.014932      0.019870
      4.40947      5.00941      5.69591         0.017675      0.002801     -0.002857
      0.52406      4.69031      5.07191        -0.027900     -0.004521      0.007756
      2.45413      7.21998      0.46775         0.003429     -0.019592      0.003672
      0.54035      2.25934      5.78422         0.011913     -0.005003      0.003522
      0.54645      0.94349      3.63881         0.007941     -0.005600      0.006836
      4.43245      6.81259      2.21998         0.014681      0.004239      0.001189
     -2.21669      7.28254      5.86051         0.017263      0.000670     -0.007761
      4.44901      4.49547      3.23933         0.010341      0.022931      0.006407
      0.48995      7.05736      2.05648        -0.007766     -0.005022     -0.002303
      4.40012      1.60705      9.17985         0.004174      0.002030     -0.025128
      4.48696      2.11979      5.67106         0.006548     -0.013741      0.007919
      0.51901      7.02813      6.01583        -0.007864      0.004087     -0.013995
      5.62367      0.73202      3.71543        -0.070388     -0.013263     -0.000609
      6.37698      3.13720      4.27062         0.011922      0.005465      0.028006
     -1.41222      7.21774      0.40009        -0.016337     -0.029209      0.006417
      8.40811      1.50849      9.04533         0.005120     -0.000577     -0.031869
      3.27686      0.73784      3.75453        -0.076533      0.006912      0.010789
     -1.44289      5.93837      3.82640        -0.140564     -0.065309     -0.035900
      2.47826      5.94595      3.84143        -0.106547      0.058643      0.032012
      4.47081      7.59887     10.98331        -0.014818      0.005319     -0.014822
      4.41992      6.39475      4.37165        -0.239087     -0.011405     -0.003479
      0.55863      2.97530      3.77992        -0.001957      0.020028     -0.042209
      8.37083      0.74427      7.16564        -0.020687      0.022949      0.035305
      6.41523      0.89777     14.20556         0.041760      0.005692     -0.004264
      0.52581      7.56573     11.03852         0.008365      0.020713     -0.046285
      0.49521      6.49845      4.00309         0.573244      0.010067      0.011036
      4.45704      2.49561      3.58091         0.035679      0.003141     -0.053801
      4.48000      0.87631      7.33455        -0.007868      0.030471      0.034520
      0.52933      0.32038      0.20901        -0.020389      0.002468      0.005295
      2.49132      2.69679      1.04365        -0.018182      0.011111     -0.004635
      2.47825      2.14260     11.75050         0.005090      0.010951     -0.004217
      2.52048      6.00403     12.65133         0.002086     -0.023309      0.014677
     -1.36983      6.25253      8.88871        -0.007805     -0.024534      0.032819
      6.37217      2.72672      1.01969         0.014337     -0.001422     -0.008403
      6.41673      2.24442     11.59852        -0.023970      0.007185     -0.011401
      6.40190      6.01788     12.70371        -0.007315     -0.016826      0.028481
      2.46712      6.30274      8.88326         0.015573     -0.039569      0.036064
 -----------------------------------------------------------------------------------
    total drift:                               -0.006185      0.010823      0.013493
```

## Frequencies at the wave vectors that the supercell holds, in THz

Further known sources of error: the phonons' missing dipole–dipole term.
